# Thermodynamic integration for S7: PoGeO3

Its self-consistent runs, the preliminary ones and those for corrections included. Energies and band edges depend on the cutoff and k-points, and different programs and functionals share no zero. More runs aren't shown, and the results use them
| Program | Functional | Cutoff (eV) | Cell | Å³/atom | k-points | Energy (eV) | Pressure (GPa) | Largest force (eV/Å) |
| --- | --- | --- | --- | --- | --- | --- | --- | --- |
| VASP | r2scan+rvv10 | 600 | Ge4Po4O12 | 13.857 | 31 | −385.76375 | −0.139 | 0.0207 |
| VASP | r2scan+rvv10 | 600 | Ge8Po8O24 | 18.678 | 7 | −752.24788 | −1.912 | 8.1449 |
| VASP | r2scan+rvv10 | 600 | Ge8Po8O24 | 17.729 | 7 | −753.62137 | 2.208 | 5.5309 |
| VASP | r2scan+rvv10 | 600 | Ge4Po4O12 | 13.929 | 14 | −383.50281 | 1.646 | 2.9537 |
| VASP | r2scan+rvv10 | 600 | Ge8Po8O24 | 20.116 | 7 | −749.61243 | −0.585 | 7.9078 |
| VASP | r2scan+rvv10 | 600 | Ge8Po8O24 | 16.950 | 8 | −756.90884 | 2.802 | 4.8624 |
| VASP | r2scan+rvv10 | 600 | Ge8Po8O24 | 13.863 | 7 | −769.85361 | 0.442 | 1.8002 |
| VASP | r2scan+rvv10 | 600 | Ge4Po4O12 | 13.913 | 14 | −384.01146 | 2.624 | 3.5044 |
| VASP | r2scan+rvv10 | 600 | Ge8Po8O24 | 18.717 | 7 | −754.79961 | −0.659 | 3.8776 |
| VASP | r2scan+rvv10 | 600 | Ge8Po8O24 | 14.354 | 8 | −767.57455 | −1.057 | 3.4309 |
| VASP | r2scan+rvv10 | 600 | Ge8Po8O24 | 14.459 | 7 | −761.64657 | −1.263 | 5.2656 |
| VASP | r2scan+rvv10 | 600 | Ge4Po4O12 | 14.222 | 14 | −384.15259 | 0.572 | 2.9489 |
| VASP | r2scan+rvv10 | 600 | Ge8Po8O24 | 19.145 | 7 | −751.62331 | 0.676 | 8.7081 |
| VASP | r2scan+rvv10 | 600 | Ge8Po8O24 | 14.583 | 8 | −758.59446 | −1.991 | 6.8446 |
